# Tests for magnetic moments: Tl2GaRhF6

The nominal charges in Tl2GaRhF6 are Tl +1, Ga +1, Rh +3 and F -1.

Our DFT code, spin-polarised r²SCAN+U with U in eV of Rh 5.42, polymorph S880, seeded moments: free atoms (some lines and columns)
Crystal: 10 atoms, lattice volume = 152.120 Å³
Starting moments: Σ|m| = 4 μB on 1 of 10 sites
SCF iter   1: F=-37960.408084 eV  dr2=3.68e1  M=2.000 μB ∫|m|=2.053 μB
SCF iter   2: F=-37980.456206 eV  dr2=7.19e0  M=2.000 μB ∫|m|=2.097 μB
SCF iter   7: F=-37983.943676 eV  dr2=1.07e-3  M=2.000 μB ∫|m|=2.063 μB
SCF iter  13: F=-37983.951487 eV  dr2=1.12e-6  M=2.000 μB ∫|m|=2.058 μB
SCF converged after 13 iterations
Magnetization: 2.0000 μB (50.0000 up, 48.0000 down)
Absolute magnetization: 2.0444 μB (∫|ρ↑−ρ↓|, with the PAW one-centre terms)
E sigma→0 (E₀):  -37983.951487 eV

Our DFT code, spin-polarised r²SCAN+U with U in eV of Rh 5.42, polymorph S880, seeded moments: nominal charges (some lines and columns)
Crystal: 10 atoms, lattice volume = 152.120 Å³
Starting moments: Σ|m| = 3.8 μB on 1 of 10 sites
SCF iter   1: dr2=3.30e1  M=2.000 μB ∫|m|=2.114 μB
SCF iter   2: dr2=1.08e1  M=3.281 μB ∫|m|=3.345 μB
SCF iter  12: F=-37983.928840 eV  dr2=6.26e-2  M=2.000 μB ∫|m|=2.076 μB
SCF iter  22: F=-37983.951488 eV  dr2=4.46e-7  M=2.000 μB ∫|m|=2.058 μB
SCF converged after 22 iterations
Magnetization: 2.0000 μB (50.0000 up, 48.0000 down)
Absolute magnetization: 2.0444 μB (∫|ρ↑−ρ↓|, with the PAW one-centre terms)
E sigma→0 (E₀):  -37983.951488 eV

Our DFT code, spin-polarised r²SCAN+U with U in eV of Rh 5.42, polymorph S880, seeded moments: last state (some lines and columns)
Crystal: 10 atoms, lattice volume = 152.120 Å³
Starting moments: Σ|m| = 1.88 μB on 1 of 10 sites
SCF iter   1: dr2=3.50e1  M=2.000 μB ∫|m|=2.013 μB
SCF iter   2: dr2=7.61e0  M=2.000 μB ∫|m|=2.030 μB
SCF iter   7: dr2=7.74e-4  M=2.000 μB ∫|m|=2.059 μB
SCF iter  13: F=-37983.951487 eV  dr2=1.22e-6  M=2.000 μB ∫|m|=2.058 μB
SCF converged after 13 iterations
Magnetization: 2.0000 μB (50.0000 up, 48.0000 down)
Absolute magnetization: 2.0444 μB (∫|ρ↑−ρ↓|, with the PAW one-centre terms)
E sigma→0 (E₀):  -37983.951487 eV

Our DFT code, spin-polarised r²SCAN+U with U in eV of Rh 3.74, polymorph S2, seeded moments: free atoms (some lines and columns)
Crystal: 40 atoms, lattice volume = 623.254 Å³
Starting moments: Σ|m| = 16 μB on 4 of 40 sites
SCF iter   1: F=-151699.369863 eV  dr2=3.12e2  M=5.617 μB ∫|m|=6.858 μB
SCF iter   2: F=-151886.064018 eV  dr2=7.26e1  M=8.000 μB ∫|m|=9.110 μB
SCF iter  24: F=-151930.440870 eV  dr2=2.83e-4  M=8.000 μB ∫|m|=8.961 μB
SCF iter  47: F=-151930.432689 eV  dr2=1.36e-5  M=8.000 μB ∫|m|=8.940 μB
SCF converged after 47 iterations
Magnetization: 8.0000 μB (200.0000 up, 192.0000 down)
Absolute magnetization: 8.9511 μB (∫|ρ↑−ρ↓|, with the PAW one-centre terms)
E sigma→0 (E₀):  -151930.432689 eV

Our DFT code, spin-polarised r²SCAN+U with U in eV of Rh 3.74, polymorph S2, seeded moments: nominal charges (some lines and columns)
Crystal: 40 atoms, lattice volume = 623.254 Å³
Starting moments: Σ|m| = 15.2 μB on 4 of 40 sites
SCF iter   1: dr2=2.43e2  M=6.822 μB ∫|m|=8.431 μB
SCF iter   2: dr2=6.71e1  M=8.421 μB ∫|m|=10.103 μB
SCF iter  16: F=-151930.625165 eV  dr2=2.43e-2  M=8.000 μB ∫|m|=8.967 μB
SCF iter  30: F=-151930.721562 eV  dr2=1.59e-5  M=8.000 μB ∫|m|=8.845 μB
SCF converged after 30 iterations
Magnetization: 8.0000 μB (200.0000 up, 192.0000 down)
Absolute magnetization: 8.8561 μB (∫|ρ↑−ρ↓|, with the PAW one-centre terms)
E sigma→0 (E₀):  -151930.721562 eV

Our DFT code, spin-polarised r²SCAN+U with U in eV of Rh 3.74, polymorph S2, seeded moments: last state (some lines and columns)
Crystal: 40 atoms, lattice volume = 623.254 Å³
Starting moments: Σ|m| = 7.82 μB on 4 of 40 sites
SCF iter   1: dr2=3.82e2  M=3.286 μB ∫|m|=4.100 μB
SCF iter   2: dr2=5.81e1  M=6.000 μB ∫|m|=6.838 μB
SCF iter   8: dr2=2.62e-2  M=8.000 μB ∫|m|=8.841 μB
SCF iter  14: F=-151930.721748 eV  dr2=3.50e-5  M=8.000 μB ∫|m|=8.844 μB
SCF converged after 14 iterations
Magnetization: 8.0000 μB (200.0000 up, 192.0000 down)
Absolute magnetization: 8.8555 μB (∫|ρ↑−ρ↓|, with the PAW one-centre terms)
E sigma→0 (E₀):  -151930.721748 eV

Our DFT code, spin-polarised r²SCAN+U with U in eV of Rh 3.71, polymorph S3, seeded moments: free atoms (some lines and columns)
Crystal: 40 atoms, lattice volume = 621.367 Å³
Starting moments: Σ|m| = 16 μB on 4 of 40 sites
SCF iter   1: F=-151637.134937 eV  dr2=3.77e2  M=5.903 μB ∫|m|=6.858 μB
SCF iter   2: F=-151872.423934 eV  dr2=8.79e1  M=7.987 μB ∫|m|=9.021 μB
SCF iter  39: F=-151930.181488 eV  dr2=8.46e-5  M=8.000 μB ∫|m|=8.587 μB
SCF iter  76: F=-151930.180040 eV  dr2=7.35e-6  M=8.000 μB ∫|m|=8.591 μB
SCF converged after 76 iterations
Magnetization: 8.0000 μB (200.0000 up, 192.0000 down)
Absolute magnetization: 8.5880 μB (∫|ρ↑−ρ↓|, with the PAW one-centre terms)
E sigma→0 (E₀):  -151930.180040 eV

Our DFT code, spin-polarised r²SCAN+U with U in eV of Rh 3.71, polymorph S3, seeded moments: nominal charges (some lines and columns)
Crystal: 40 atoms, lattice volume = 621.367 Å³
Starting moments: Σ|m| = 15.2 μB on 4 of 40 sites
SCF iter   1: dr2=3.01e2  M=7.360 μB ∫|m|=8.626 μB
SCF iter   2: dr2=7.73e1  M=9.333 μB ∫|m|=10.478 μB
SCF iter  17: F=-151930.287476 eV  dr2=4.54e-2  M=8.000 μB ∫|m|=9.065 μB
SCF iter  32: F=-151930.182861 eV  dr2=1.74e-5  M=8.000 μB ∫|m|=9.071 μB
SCF converged after 32 iterations
Magnetization: 8.0000 μB (200.0000 up, 192.0000 down)
Absolute magnetization: 9.0811 μB (∫|ρ↑−ρ↓|, with the PAW one-centre terms)
E sigma→0 (E₀):  -151930.182861 eV

Our DFT code, spin-polarised r²SCAN+U with U in eV of Rh 3.71, polymorph S3, seeded moments: last state (some lines and columns)
Crystal: 40 atoms, lattice volume = 621.367 Å³
Starting moments: Σ|m| = 7.82 μB on 4 of 40 sites
SCF iter   1: dr2=4.42e2  M=3.321 μB ∫|m|=3.933 μB
SCF iter   2: dr2=7.56e1  M=6.000 μB ∫|m|=6.831 μB
SCF iter   8: dr2=3.43e-2  M=8.000 μB ∫|m|=8.834 μB
SCF iter  15: F=-151930.625990 eV  dr2=9.18e-6  M=8.000 μB ∫|m|=8.840 μB
SCF converged after 15 iterations
Magnetization: 8.0000 μB (200.0000 up, 192.0000 down)
Absolute magnetization: 8.8514 μB (∫|ρ↑−ρ↓|, with the PAW one-centre terms)
E sigma→0 (E₀):  -151930.625990 eV

Our DFT code, spin-polarised r²SCAN+U with U in eV of Rh 3.76, polymorph S5, seeded moments: free atoms (some lines and columns)
Crystal: 40 atoms, lattice volume = 628.235 Å³
Starting moments: Σ|m| = 16 μB on 4 of 40 sites
SCF iter   1: F=-151764.579791 eV  dr2=2.40e2  M=7.461 μB ∫|m|=8.239 μB
SCF iter   2: F=-151902.719081 eV  dr2=4.65e1  M=8.000 μB ∫|m|=9.253 μB
SCF iter  14: F=-151929.889520 eV  dr2=4.02e-2  M=8.000 μB ∫|m|=9.318 μB
SCF iter  26: F=-151929.910075 eV  dr2=6.63e-6  M=8.000 μB ∫|m|=9.319 μB
SCF converged after 26 iterations
Magnetization: 8.0000 μB (200.0000 up, 192.0000 down)
Absolute magnetization: 9.3259 μB (∫|ρ↑−ρ↓|, with the PAW one-centre terms)
E sigma→0 (E₀):  -151929.910075 eV

Our DFT code, spin-polarised r²SCAN+U with U in eV of Rh 3.76, polymorph S5, seeded moments: nominal charges (some lines and columns)
Crystal: 40 atoms, lattice volume = 628.235 Å³
Starting moments: Σ|m| = 15.2 μB on 4 of 40 sites
SCF iter   1: dr2=2.04e2  M=8.000 μB ∫|m|=9.002 μB
SCF iter   2: dr2=6.27e1  M=8.038 μB ∫|m|=9.773 μB
SCF iter  11: F=-151929.033973 eV  dr2=7.69e-1  M=8.000 μB ∫|m|=9.574 μB
SCF iter  20: F=-151930.743714 eV  dr2=1.52e-6  M=8.000 μB ∫|m|=8.834 μB
SCF converged after 20 iterations
Magnetization: 8.0000 μB (200.0000 up, 192.0000 down)
Absolute magnetization: 8.8430 μB (∫|ρ↑−ρ↓|, with the PAW one-centre terms)
E sigma→0 (E₀):  -151930.743714 eV

Our DFT code, spin-polarised r²SCAN+U with U in eV of Rh 3.76, polymorph S5, seeded moments: last state (some lines and columns)
Crystal: 40 atoms, lattice volume = 628.235 Å³
Starting moments: Σ|m| = 7.88 μB on 4 of 40 sites
SCF iter   1: dr2=2.70e2  M=3.718 μB ∫|m|=4.754 μB
SCF iter   2: dr2=4.70e1  M=7.829 μB ∫|m|=8.222 μB
SCF iter   8: dr2=4.70e-2  M=8.000 μB ∫|m|=8.917 μB
SCF iter  14: F=-151930.697128 eV  dr2=1.68e-5  M=8.000 μB ∫|m|=8.919 μB
SCF converged after 14 iterations
Magnetization: 8.0000 μB (200.0000 up, 192.0000 down)
Absolute magnetization: 8.9298 μB (∫|ρ↑−ρ↓|, with the PAW one-centre terms)
E sigma→0 (E₀):  -151930.697128 eV

Our DFT code, spin-polarised r²SCAN+U with U in eV of Rh 3.9, polymorph S6, seeded moments: free atoms (some lines and columns)
Crystal: 40 atoms, lattice volume = 632.860 Å³
Starting moments: Σ|m| = 16 μB on 4 of 40 sites
SCF iter   1: F=-151752.612324 eV  dr2=2.54e2  M=5.528 μB ∫|m|=6.618 μB
SCF iter   2: F=-151891.549330 eV  dr2=6.26e1  M=6.947 μB ∫|m|=8.060 μB
SCF iter  15: F=-151929.216183 eV  dr2=5.17e-3  M=8.000 μB ∫|m|=9.172 μB
SCF iter  28: F=-151930.205035 eV  dr2=2.61e-6  M=8.000 μB ∫|m|=8.626 μB
SCF converged after 28 iterations
Magnetization: 8.0000 μB (200.0000 up, 192.0000 down)
Absolute magnetization: 8.6343 μB (∫|ρ↑−ρ↓|, with the PAW one-centre terms)
E sigma→0 (E₀):  -151930.205035 eV

Our DFT code, spin-polarised r²SCAN+U with U in eV of Rh 3.9, polymorph S6, seeded moments: nominal charges (some lines and columns)
Crystal: 40 atoms, lattice volume = 632.860 Å³
Starting moments: Σ|m| = 15.2 μB on 4 of 40 sites
SCF iter   1: dr2=1.99e2  M=7.601 μB ∫|m|=8.576 μB
SCF iter   2: dr2=9.98e1  M=8.000 μB ∫|m|=9.207 μB
SCF iter  29: F=-151930.091081 eV  dr2=2.43e-2  M=8.000 μB ∫|m|=8.772 μB
SCF iter  57: F=-151930.204413 eV  dr2=1.36e-5  M=8.000 μB ∫|m|=8.624 μB
SCF converged after 57 iterations
Magnetization: 8.0000 μB (200.0000 up, 192.0000 down)
Absolute magnetization: 8.6327 μB (∫|ρ↑−ρ↓|, with the PAW one-centre terms)
E sigma→0 (E₀):  -151930.204413 eV

Our DFT code, spin-polarised r²SCAN+U with U in eV of Rh 3.9, polymorph S6, seeded moments: last state (some lines and columns)
Crystal: 40 atoms, lattice volume = 632.860 Å³
Starting moments: Σ|m| = 7.62 μB on 4 of 40 sites
SCF iter   1: dr2=2.90e2  M=3.264 μB ∫|m|=4.217 μB
SCF iter   2: dr2=5.63e1  M=6.010 μB ∫|m|=6.588 μB
SCF iter   8: dr2=2.08e-1  M=8.000 μB ∫|m|=8.628 μB
SCF iter  15: F=-151930.205038 eV  dr2=2.81e-5  M=8.000 μB ∫|m|=8.626 μB
SCF converged after 15 iterations
Magnetization: 8.0000 μB (200.0000 up, 192.0000 down)
Absolute magnetization: 8.6342 μB (∫|ρ↑−ρ↓|, with the PAW one-centre terms)
E sigma→0 (E₀):  -151930.205038 eV

Our DFT code, spin-polarised r²SCAN+U with U in eV of Rh 3.77, polymorph S8, seeded moments: free atoms (some lines and columns)
Crystal: 40 atoms, lattice volume = 626.684 Å³
Starting moments: Σ|m| = 16 μB on 4 of 40 sites
SCF iter   1: F=-151759.797495 eV  dr2=2.45e2  M=7.146 μB ∫|m|=7.919 μB
SCF iter   2: F=-151896.787564 eV  dr2=5.73e1  M=8.000 μB ∫|m|=9.134 μB
SCF iter  29: F=-151930.334683 eV  dr2=2.40e-4  M=8.000 μB ∫|m|=8.994 μB
SCF iter  57: F=-151930.330485 eV  dr2=1.53e-5  M=8.000 μB ∫|m|=8.992 μB
SCF converged after 57 iterations
Magnetization: 8.0000 μB (200.0000 up, 192.0000 down)
Absolute magnetization: 8.9973 μB (∫|ρ↑−ρ↓|, with the PAW one-centre terms)
E sigma→0 (E₀):  -151930.330485 eV

Our DFT code, spin-polarised r²SCAN+U with U in eV of Rh 3.77, polymorph S8, seeded moments: nominal charges (some lines and columns)
Crystal: 40 atoms, lattice volume = 626.684 Å³
Starting moments: Σ|m| = 15.2 μB on 4 of 40 sites
SCF iter   1: dr2=2.03e2  M=7.510 μB ∫|m|=8.704 μB
SCF iter   2: dr2=4.64e1  M=8.153 μB ∫|m|=9.873 μB
SCF iter  10: F=-151928.371307 eV  dr2=5.37e-1  M=8.000 μB ∫|m|=9.840 μB
SCF iter  18: F=-151930.602979 eV  dr2=1.16e-6  M=8.000 μB ∫|m|=8.784 μB
SCF converged after 18 iterations
Magnetization: 8.0000 μB (200.0000 up, 192.0000 down)
Absolute magnetization: 8.7943 μB (∫|ρ↑−ρ↓|, with the PAW one-centre terms)
E sigma→0 (E₀):  -151930.602979 eV

Our DFT code, spin-polarised r²SCAN+U with U in eV of Rh 3.77, polymorph S8, seeded moments: last state (some lines and columns)
Crystal: 40 atoms, lattice volume = 626.684 Å³
Starting moments: Σ|m| = 7.78 μB on 4 of 40 sites
SCF iter   1: dr2=2.78e2  M=3.481 μB ∫|m|=4.681 μB
SCF iter   2: dr2=6.05e1  M=6.001 μB ∫|m|=6.794 μB
SCF iter   8: dr2=6.49e-2  M=8.000 μB ∫|m|=8.777 μB
SCF iter  14: F=-151930.602964 eV  dr2=2.19e-5  M=8.000 μB ∫|m|=8.782 μB
SCF converged after 14 iterations
Magnetization: 8.0000 μB (200.0000 up, 192.0000 down)
Absolute magnetization: 8.7921 μB (∫|ρ↑−ρ↓|, with the PAW one-centre terms)
E sigma→0 (E₀):  -151930.602964 eV

Our DFT code, spin-polarised r²SCAN+U with U in eV of Rh 3.71, polymorph S9, seeded moments: free atoms (some lines and columns)
Crystal: 40 atoms, lattice volume = 625.768 Å³
Starting moments: Σ|m| = 16 μB on 4 of 40 sites
SCF iter   1: F=-151725.267369 eV  dr2=2.83e2  M=6.167 μB ∫|m|=7.401 μB
SCF iter   2: F=-151888.639369 eV  dr2=6.81e1  M=8.000 μB ∫|m|=9.163 μB
SCF iter  16: F=-151930.108250 eV  dr2=3.05e-3  M=8.000 μB ∫|m|=8.849 μB
SCF iter  31: F=-151930.139690 eV  dr2=3.45e-6  M=8.000 μB ∫|m|=8.849 μB
SCF converged after 31 iterations
Magnetization: 8.0000 μB (200.0000 up, 192.0000 down)
Absolute magnetization: 8.8624 μB (∫|ρ↑−ρ↓|, with the PAW one-centre terms)
E sigma→0 (E₀):  -151930.139690 eV

Our DFT code, spin-polarised r²SCAN+U with U in eV of Rh 3.71, polymorph S9, seeded moments: nominal charges (some lines and columns)
Crystal: 40 atoms, lattice volume = 625.768 Å³
Starting moments: Σ|m| = 15.2 μB on 4 of 40 sites
SCF iter   1: dr2=2.30e2  M=7.584 μB ∫|m|=8.768 μB
SCF iter   2: dr2=5.04e1  M=8.938 μB ∫|m|=10.206 μB
SCF iter  19: F=-151929.776095 eV  dr2=1.16e-2  M=8.000 μB ∫|m|=9.091 μB
SCF iter  36: F=-151929.784631 eV  dr2=5.84e-6  M=8.000 μB ∫|m|=9.092 μB
SCF converged after 36 iterations
Magnetization: 8.0000 μB (200.0000 up, 192.0000 down)
Absolute magnetization: 9.1025 μB (∫|ρ↑−ρ↓|, with the PAW one-centre terms)
E sigma→0 (E₀):  -151929.784631 eV

Our DFT code, spin-polarised r²SCAN+U with U in eV of Rh 3.71, polymorph S9, seeded moments: last state (some lines and columns)
Crystal: 40 atoms, lattice volume = 625.768 Å³
Starting moments: Σ|m| = 7.79 μB on 4 of 40 sites
SCF iter   1: dr2=3.14e2  M=3.090 μB ∫|m|=4.828 μB
SCF iter   2: dr2=6.34e1  M=6.001 μB ∫|m|=6.734 μB
SCF iter   8: dr2=4.41e-2  M=8.000 μB ∫|m|=8.838 μB
SCF iter  15: F=-151930.139690 eV  dr2=1.63e-5  M=8.000 μB ∫|m|=8.848 μB
SCF converged after 15 iterations
Magnetization: 8.0000 μB (200.0000 up, 192.0000 down)
Absolute magnetization: 8.8610 μB (∫|ρ↑−ρ↓|, with the PAW one-centre terms)
E sigma→0 (E₀):  -151930.139690 eV
